# Inelastic neutron scattering: Li4Fe2SnBr14, polymorph F2

The nominal charges in Li4Fe2SnBr14 are Li +1, Fe +3, Sn +4 and Br -1.

Inelastic neutron scattering of polymorph F2: peaks of a powder's coherent one-phonon spectrum at 20 K, from the learned potential's phonons, averaged over Q from 2 to 10 1/Å
Polymorph F2's values are those of ordering F2-1 (P-1, 42 atoms) alone. It stands for 100% of the weight at 300 K, which is its own and that of any other orderings that weren't calculated and are assigned to it. It is periodic, so disorder among the sites isn't included.
A peak is a bin, 0.52 meV wide, that stands over three combined standard errors above the dip between it and any higher one. The search starts after the first bin that lies wholly above 0.1 THz, and at most the ten highest are listed.
| Energy (meV) | THz | S (fm² per meV and atom) | Standard error of S over ten batches of directions |
| --- | --- | --- | --- |
| 4.9 | 1.18 | 0.2883 | ±0.0190 |
| 7.5 | 1.81 | 0.3120 | ±0.0085 |
| 9.5 | 2.31 | 0.3114 | ±0.0065 |
| 13.1 | 3.18 | 0.2081 | ±0.0028 |
| 14.2 | 3.43 | 0.1911 | ±0.0033 |
| 15.2 | 3.68 | 0.2332 | ±0.0062 |
| 18.8 | 4.55 | 0.0917 | ±0.0019 |
| 20.4 | 4.92 | 0.0661 | ±0.0019 |
| 23.4 | 5.67 | 0.0879 | ±0.0025 |
| 25.0 | 6.04 | 0.0594 | ±0.0021 |

Limits and warnings
The bars cover the sampling alone. Incoherent scattering, absorption, scattering by several phonons and the modes' widths are left out, as is which Q and E an instrument can reach.
In F2 46% of the rms force at 600 K isn't harmonic, so its values at that temperature and above are rough.
For Li in F2 53% of the rms force isn't harmonic at 300 K, so that element's motion is rough from there.
No separate long-range electric term is added to the phonons, so the splitting of longitudinal from transverse optical modes is missing at Γ and rough near it.
The potential has no spins, and magnetic scattering is left out.

Wall time and hardware
The phonons, the pair distributions and the neutron spectra together, in the learned potential, for F2 (42 atoms in the cell): 18 s on one H100 and 20 CPU cores, both shared with up to five other calculations.
